# A search for the first reaction for S2: Co12PbO19

Its self-consistent runs, the preliminary ones and those for corrections included. Energies and band edges depend on the program, functional, cutoff and k-points. VASP's pressures are less well converged than its energies
| Program | Functional | Cutoff (eV) | Cell | Å³/atom | k-points | Energy (eV) | Pressure (GPa) | Largest force (eV/Å) |
| --- | --- | --- | --- | --- | --- | --- | --- | --- |
| VASP | r2scan+rvv10 (spin) | 500 | Co4O6 | 8.434 | 13 | −103.94395 |  | 0.3166 |
| VASP | r2scan+rvv10 | 600 | Co4O6 | 8.364 | 10 | −104.12758 | 0.120 | 0.0287 |
| VASP | r2scan+rvv10 (spin) | 500 | Co4O6 | 9.544 | 24 | −101.66636 |  | 0.4115 |
| VASP | r2scan+rvv10 (spin) | 500 | Co4O6 | 9.544 | 24 | −101.30517 |  | 1.1535 |
| VASP | r2scan+rvv10 | 500 | Co4O6 | 8.364 | 13 | −103.95457 |  | 0.0337 |
| VASP | r2scan+rvv10 (spin) | 500 | Co4O6 | 9.544 | 24 | −101.03209 |  | 0.8519 |
| VASP | r2scan+rvv10 | 600 | Co4O6 | 8.364 | 40 | −104.12726 | 0.151 | 0.0310 |
| VASP | r2scan+rvv10 (spin) | 500 | Pb2O2 | 21.230 | 15 | −127.69111 |  | 0.1246 |
| VASP | r2scan+rvv10 | 600 | Pb2O2 | 19.863 | 9 | −127.71698 | 0.051 | 0.0001 |
| VASP | r2scan+rvv10 | 600 | Pb2O2 | 19.863 | 39 | −127.71954 | 0.023 | 0.0108 |
| VASP | r2scan+rvv10 (spin) | 500 | Zn4O8 | 9.665 | 8 | −91.44643 |  | 0.0824 |
| VASP | r2scan+rvv10 | 600 | Zn4O8 | 9.568 | 6 | −91.43983 | 0.097 | 0.0053 |
| VASP | r2scan+rvv10 | 600 | Zn4O8 | 9.568 | 22 | −91.43944 | 0.232 | 0.0064 |
| VASP | r2scan+rvv10 (spin) | 500 | Zn2O2 | 11.788 | 21 | −35.15906 |  | 0.0176 |
| VASP | r2scan+rvv10 | 600 | Zn2O2 | 11.757 | 10 | −35.15202 | −0.087 | 0.0009 |
| VASP | r2scan+rvv10 | 600 | Zn2O2 | 11.757 | 48 | −35.15797 | −0.015 | 0.0007 |
| VASP | r2scan+rvv10 (spin) | 500 | Zn1O1 | 11.784 | 16 | −17.56121 |  | 0.0000 |
| VASP | r2scan+rvv10 | 600 | Zn1O1 | 11.739 | 10 | −17.55696 | −0.079 | 0.0000 |
| VASP | r2scan+rvv10 | 600 | Zn1O1 | 11.739 | 35 | −17.56191 | −0.013 | 0.0000 |
| VASP | r2scan+rvv10 (spin) | 500 | Zn4O4 | 12.324 | 12 | −70.00801 |  | 0.0196 |
| VASP | r2scan+rvv10 | 600 | Zn4O4 | 12.273 | 9 | −70.00245 | −0.028 | 0.0012 |
| VASP | r2scan+rvv10 | 600 | Zn4O4 | 12.273 | 33 | −70.00913 | −0.008 | 0.0010 |
| VASP | r2scan+rvv10 (spin) | 500 | Zn2Co4O8 | 9.369 | 8 | −140.27642 |  | 0.0204 |
| VASP | r2scan+rvv10 | 600 | Zn2Co4O8 | 9.290 | 4 | −140.44154 | 0.303 | 0.0049 |
| VASP | r2scan+rvv10 (spin) | 500 | Zn2Co4O8 | 10.602 | 10 | −136.29903 |  | 1.3416 |
| VASP | r2scan+rvv10 (spin) | 500 | Zn2Co4O8 | 10.602 | 18 | −136.59661 |  | 0.8609 |
| VASP | r2scan+rvv10 | 500 | Zn2Co4O8 | 9.290 | 8 | −140.28432 |  | 0.0245 |
| VASP | r2scan+rvv10 (spin) | 500 | Zn4Co8O16 | 10.602 | 12 | −273.02219 |  | 1.2826 |
| VASP | r2scan+rvv10 (spin) | 500 | Zn2Co4O8 | 10.602 | 10 | −136.28065 |  | 1.3089 |
| VASP | r2scan+rvv10 | 600 | Zn2Co4O8 | 9.290 | 16 | −140.44488 | 0.177 | 0.0055 |
